# A search for the first reaction for F1-1: Na4Tl2Zn12Ag3Hg3Au36

Its self-consistent runs, the preliminary ones and those for corrections included. Energies and band edges depend on the program, functional, cutoff and k-points. VASP's pressures are less well converged than its energies
| Program | Functional | Cutoff (eV) | Cell | Å³/atom | k-points | Energy (eV) | Pressure (GPa) | Largest force (eV/Å) |
| --- | --- | --- | --- | --- | --- | --- | --- | --- |
| VASP | r2scan+rvv10 (spin) | 500 | Zn1Au1 | 15.577 | 14 | −58.32017 |  | 0.0000 |
| VASP | r2scan+rvv10 | 600 | Zn1Au1 | 15.433 | 35 | −58.35325 | 0.051 | 0.0000 |
| VASP | r2scan+rvv10 (spin) | 500 | Zn1Au1 | 15.433 | 60 | −58.35395 |  | 0.0000 |
| VASP | r2scan+rvv10 | 500 | Zn1Au1 | 15.433 | 60 | −58.35395 |  | 0.0000 |
| VASP | r2scan+rvv10 | 600 | Zn1Au1 | 15.433 | 140 | −58.36257 | −0.174 | 0.0000 |
| VASP | r2scan+rvv10 (spin) | 500 | Zn4Au12 | 16.820 | 8 | −629.19982 |  | 0.0458 |
| VASP | r2scan+rvv10 | 600 | Zn4Au12 | 16.355 | 12 | −629.49944 | −0.130 | 0.0105 |
| VASP | r2scan+rvv10 (spin) | 500 | Zn4Au12 | 16.355 | 27 | −629.42991 |  | 0.0326 |
| VASP | r2scan+rvv10 | 500 | Zn4Au12 | 16.355 | 27 | −629.42991 |  | 0.0357 |
| VASP | r2scan+rvv10 | 600 | Zn4Au12 | 16.355 | 42 | −629.50328 | 0.212 | 0.0704 |
| VASP | r2scan+rvv10 (spin) | 500 | Tl1Hg3 | 27.363 | 8 | −198.65180 |  | 0.0000 |
| VASP | r2scan+rvv10 | 600 | Tl1Hg3 | 26.381 | 10 | −198.79467 | 0.054 | 0.0000 |
| VASP | r2scan+rvv10 (spin) | 500 | Tl1Hg3 | 26.381 | 19 | −198.78901 |  | 0.0000 |
| VASP | r2scan+rvv10 | 500 | Tl1Hg3 | 26.381 | 19 | −198.78901 |  | 0.0000 |
| VASP | r2scan+rvv10 | 600 | Tl1Hg3 | 26.381 | 56 | −198.81708 | −0.273 | 0.0000 |
| VASP | r2scan+rvv10 (spin) | 500 | Au2Zn1Ag1 | 16.673 | 16 | −126.71312 |  | 0.0466 |
| VASP | r2scan+rvv10 | 600 | Au2Zn1Ag1 | 16.256 | 18 | −126.76081 | −0.077 | 0.0013 |
| VASP | r2scan+rvv10 (spin) | 500 | Au2Zn1Ag1 | 16.256 | 50 | −126.73096 |  | 0.0316 |
| VASP | r2scan+rvv10 | 500 | Au2Zn1Ag1 | 16.256 | 50 | −126.73096 |  | 0.0259 |
| VASP | r2scan+rvv10 | 600 | Au2Zn1Ag1 | 16.256 | 165 | −126.76214 | −0.031 | 0.0093 |
| VASP | r2scan+rvv10 (spin) | 500 | Au8Hg1Na3 | 20.239 | 5 | −457.23284 |  | 0.1447 |
| VASP | r2scan+rvv10 | 600 | Au8Hg1Na3 | 19.809 | 8 | −457.14643 | 0.013 | 0.0211 |
| VASP | r2scan+rvv10 (spin) | 500 | Au8Hg1Na3 | 19.809 | 16 | −457.27569 |  | 0.1457 |
| VASP | r2scan+rvv10 | 500 | Au8Hg1Na3 | 19.809 | 16 | −457.27568 |  | 0.1450 |
| VASP | r2scan+rvv10 | 600 | Au8Hg1Na3 | 19.809 | 28 | −457.25711 | −0.215 | 0.1474 |
| VASP | r2scan+rvv10 (spin) | 500 | Na3Tl1Au8 | 20.520 | 5 | −460.97585 |  | 0.1210 |
| VASP | r2scan+rvv10 | 600 | Na3Tl1Au8 | 20.190 | 8 | −460.97087 | −0.014 | 0.0070 |
| VASP | r2scan+rvv10 (spin) | 500 | Na3Tl1Au8 | 20.190 | 16 | −461.01485 |  | 0.2136 |
| VASP | r2scan+rvv10 | 500 | Na3Tl1Au8 | 20.190 | 16 | −461.01484 |  | 0.2131 |
| VASP | r2scan+rvv10 | 600 | Na3Tl1Au8 | 20.190 | 28 | −460.99208 | −0.276 | 0.2528 |
| VASP | r2scan+rvv10 | 600 | Na3Tl1Au8 | 20.055 | 28 | −461.06790 | 0.045 | 0.0168 |
| VASP | r2scan+rvv10 (spin) | 500 | Na2Au4 | 20.309 | 8 | −206.28670 |  | 0.0000 |
| VASP | r2scan+rvv10 | 600 | Na2Au4 | 19.809 | 8 | −206.32498 | 0.049 | 0.0000 |
| VASP | r2scan+rvv10 (spin) | 500 | Na2Au4 | 19.809 | 16 | −206.42751 |  | 0.0000 |
| VASP | r2scan+rvv10 | 500 | Na2Au4 | 19.809 | 16 | −206.42750 |  | 0.0000 |
| VASP | r2scan+rvv10 | 600 | Na2Au4 | 19.809 | 20 | −206.40251 | −0.011 | 0.0000 |
| VASP | r2scan+rvv10 (spin) | 500 | Au2Tl2 | 24.145 | 20 | −204.35172 |  | 0.1104 |
| VASP | r2scan+rvv10 | 600 | Au2Tl2 | 23.017 | 28 | −204.34654 | 0.014 | 0.0062 |
| VASP | r2scan+rvv10 (spin) | 500 | Au2Tl2 | 23.017 | 84 | −204.21382 |  | 0.1192 |
| VASP | r2scan+rvv10 | 500 | Au2Tl2 | 23.017 | 84 | −204.21381 |  | 0.1165 |
| VASP | r2scan+rvv10 | 600 | Au2Tl2 | 23.017 | 342 | −204.23861 | 0.277 | 0.0859 |
| VASP | r2scan+rvv10 | 600 | S1H2 | 650.000 | 1 | −14.82476 | −0.001 | 0.0002 |
| VASP | r2scan+rvv10 (spin) | 500 | H16S8 | 15.047 | 6 | −121.36924 |  | 0.0633 |
| VASP | r2scan+rvv10 | 600 | H16S8 | 14.144 | 5 | −121.42467 | 0.048 | 0.0147 |
| VASP | r2scan+rvv10 | 600 | H16S8 | 14.144 | 22 | −121.47370 | −0.056 | 0.0330 |
| VASP | r2scan+rvv10 (spin) | 500 | H16S8 | 15.201 | 6 | −121.22484 |  | 0.0762 |
| VASP | r2scan+rvv10 | 600 | H16S8 | 14.161 | 5 | −121.29077 | 0.044 | 0.0119 |
| VASP | r2scan+rvv10 | 600 | H16S8 | 14.161 | 18 | −121.34295 | −0.082 | 0.0295 |
| VASP | r2scan+rvv10 (spin) | 500 | H32S16 | 16.166 | 4 | −241.89515 |  | 0.0505 |
| VASP | r2scan+rvv10 | 600 | H32S16 | 14.930 | 3 | −242.27470 | 0.011 | 0.0360 |
| VASP | r2scan+rvv10 | 600 | H32S16 | 14.936 | 3 | −242.27835 | −0.006 | 0.0108 |
| VASP | r2scan+rvv10 | 600 | H32S16 | 14.936 | 11 | −242.31476 | −0.061 | 0.0135 |
| VASP | r2scan+rvv10 (spin) | 500 | Ag1Au1 | 17.604 | 24 | −68.32530 |  | 0.0000 |
| VASP | r2scan+rvv10 | 600 | Ag1Au1 | 17.096 | 60 | −68.33997 | −0.061 | 0.0000 |
| VASP | r2scan+rvv10 (spin) | 500 | Ag1Au1 | 17.096 | 120 | −68.32110 |  | 0.0000 |
| VASP | r2scan+rvv10 | 500 | Ag1Au1 | 17.096 | 120 | −68.32110 |  | 0.0000 |
| VASP | r2scan+rvv10 | 600 | Ag1Au1 | 17.096 | 275 | −68.34628 | −0.111 | 0.0000 |
| VASP | r2scan+rvv10 (spin) | 500 | Au2Tl6 | 27.401 | 11 | −414.38655 |  | 0.1940 |
| VASP | r2scan+rvv10 | 600 | Au2Tl6 | 26.396 | 15 | −414.83175 | −0.023 | 0.0094 |
| VASP | r2scan+rvv10 | 600 | Au2Tl6 | 26.396 | 52 | −414.67992 | 0.277 | 0.0635 |
| VASP | r2scan+rvv10 | 600 | Au2Tl6 | 26.418 | 52 | −414.74492 | −0.029 | 0.0060 |
| VASP | r2scan+rvv10 (spin) | 500 | Na16Zn12S20 | 19.875 | 5 | −366.60325 |  | 0.0829 |
| VASP | r2scan+rvv10 | 600 | Na16Zn12S20 | 19.330 | 3 | −366.57019 | 0.027 | 0.0186 |
| VASP | r2scan+rvv10 | 600 | Na16Zn12S20 | 19.330 | 11 | −366.72620 | 0.095 | 0.0166 |
| VASP | r2scan+rvv10 (spin) | 500 | Na12Zn2S8 | 21.441 | 4 | −146.60829 |  | 0.0500 |
| VASP | r2scan+rvv10 | 600 | Na12Zn2S8 | 20.927 | 4 | −146.64108 | 0.004 | 0.0073 |
| VASP | r2scan+rvv10 | 600 | Na12Zn2S8 | 20.927 | 12 | −146.66077 | 0.096 | 0.0073 |
| VASP | r2scan+rvv10 (spin) | 500 | Ag4Au6 | 17.627 | 8 | −371.96449 |  | 0.0350 |
| VASP | r2scan+rvv10 | 600 | Ag4Au6 | 17.082 | 12 | −372.35796 | 0.161 | 0.0030 |
| VASP | r2scan+rvv10 (spin) | 500 | Ag4Au6 | 17.082 | 28 | −372.26657 |  | 0.0187 |
| VASP | r2scan+rvv10 | 500 | Ag4Au6 | 17.082 | 28 | −372.26657 |  | 0.0211 |
| VASP | r2scan+rvv10 | 600 | Ag4Au6 | 17.082 | 44 | −372.32102 | 0.357 | 0.0327 |
| VASP | r2scan+rvv10 (spin) | 500 | Tl4Au2 | 25.688 | 9 | −309.18381 |  | 0.2165 |
| VASP | r2scan+rvv10 | 600 | Tl4Au2 | 24.694 | 9 | −309.58242 | 0.061 | 0.0127 |
| VASP | r2scan+rvv10 (spin) | 500 | Tl4Au2 | 24.694 | 27 | −309.48160 |  | 0.0898 |
| VASP | r2scan+rvv10 | 500 | Tl4Au2 | 24.694 | 27 | −309.48159 |  | 0.0869 |
| VASP | r2scan+rvv10 | 600 | Tl4Au2 | 24.694 | 40 | −309.43702 | 0.441 | 0.0847 |
| VASP | r2scan+rvv10 (spin) | 500 | Zn8Au24 | 16.818 | 6 | −1258.71088 |  | 0.0884 |
| VASP | r2scan+rvv10 | 600 | Zn8Au24 | 16.375 | 6 | −1259.00347 | 0.009 | 0.0092 |
| VASP | r2scan+rvv10 (spin) | 500 | Zn8Au24 | 16.375 | 10 | −1259.09262 |  | 0.0616 |
| VASP | r2scan+rvv10 | 500 | Zn8Au24 | 16.375 | 10 | −1259.09263 |  | 0.0634 |
| VASP | r2scan+rvv10 | 600 | Zn8Au24 | 16.375 | 18 | −1259.03930 | 0.037 | 0.0325 |
| VASP | r2scan+rvv10 (spin) | 500 | Tl2Hg4Au2 | 24.692 | 15 | −399.08031 |  | 0.0841 |
| VASP | r2scan+rvv10 | 600 | Tl2Hg4Au2 | 23.742 | 17 | −399.30824 | 0.020 | 0.0079 |
| VASP | r2scan+rvv10 (spin) | 500 | Tl2Hg4Au2 | 23.742 | 44 | −399.11838 |  | 0.0522 |
| VASP | r2scan+rvv10 | 500 | Tl2Hg4Au2 | 23.742 | 44 | −399.11838 |  | 0.0509 |
| VASP | r2scan+rvv10 | 600 | Tl2Hg4Au2 | 23.742 | 84 | −399.15411 | 0.517 | 0.0647 |
| VASP | r2scan+rvv10 (spin) | 500 | Ag3Au4 | 17.640 | 16 | −254.74252 |  | 0.0457 |
| VASP | r2scan+rvv10 | 600 | Ag3Au4 | 17.136 | 21 | −254.45115 | −0.026 | 0.0045 |
| VASP | r2scan+rvv10 (spin) | 500 | Ag3Au4 | 17.136 | 47 | −254.42826 |  | 0.0562 |
| VASP | r2scan+rvv10 | 500 | Ag3Au4 | 17.136 | 47 | −254.42826 |  | 0.0567 |
| VASP | r2scan+rvv10 | 600 | Ag3Au4 | 17.136 | 83 | −254.48551 | −0.063 | 0.0377 |
| VASP | r2scan+rvv10 (spin) | 500 | Tl2Hg3 | 27.674 | 10 | −251.21065 |  | 0.0053 |
| VASP | r2scan+rvv10 | 600 | Tl2Hg3 | 26.555 | 12 | −251.58825 | 0.006 | 0.0115 |
| VASP | r2scan+rvv10 | 600 | Tl2Hg3 | 26.456 | 14 | −251.49650 | −0.057 | 0.0108 |
| VASP | r2scan+rvv10 (spin) | 500 | Tl2Hg3 | 26.456 | 30 | −251.34203 |  | 0.0753 |
| VASP | r2scan+rvv10 | 500 | Tl2Hg3 | 26.456 | 30 | −251.34203 |  | 0.0760 |
| VASP | r2scan+rvv10 | 600 | Tl2Hg3 | 26.456 | 51 | −251.37121 | 0.158 | 0.0975 |
